# Carrier masses: LiSn2Pd2Cl9, polymorph S4

The nominal charges in LiSn2Pd2Cl9 are Li +1, Sn +2, Pd +2 and Cl -1.

Band edges (VASP, r²SCAN without spin–orbit coupling; interpolated by BoltzTraP2)
| State | Share that it stands for at 300 K | k-points | Valence top (eV) | Conduction bottom (eV) | Gap (eV) | Fit's miss at held-out points (meV) |
| --- | --- | --- | --- | --- | --- | --- |
| S4 | 1.00 | 115 | 1.351 | 2.658 | 1.308 | 0.3 |

Effective masses at 300 K and a net doping of 10¹⁷ per cm³, in mₑ (BoltzTraP2; the conductivity mass is the harmonic mean of three perpendicular axes; k and [u v w], a lattice direction within 8°, refer to the cell that was run, which may be oblique and unlike the conventional one, and directions in round brackets are Cartesian in its frame; ± is the largest change with a tenth of the k-points left out)
| State | Carriers | Edge's character in the run that relaxed the cell | Edge at k | Valleys there, with spin | Band's width (eV) | Conductivity mass | Lightest | Heaviest | Density-of-states mass |
| --- | --- | --- | --- | --- | --- | --- | --- | --- | --- |
| S4 | holes | Pd d 81%, Cl p 11% | (0.5, 0, 0) | 2 | 0.44 | 2.59 ± 0.01 | 0.87 along [0 1 0] | over 30 along [0 0 1] | 3.9 |
| S4 | electrons | Pd d 53%, Cl p 27%, Sn s 15% | (0.5, 0.5, 0.5) | 2 | 0.24 | 4.69 ± 0.01 | 1.7 along [−1 1 0] | over 30 along [0 0 1] | 4.3 |

The undoped crystal, with the gap for atoms at rest widened by 2.08 eV, as the dielectric-dependent hybrid of r²SCAN widens it
| State | T (K) | Gap (eV) | N_c (per cm³) | N_v (per cm³) | Carriers of each kind (per cm³) |
| --- | --- | --- | --- | --- | --- |
| S4 | 300 | 3.39 | 2.2×10²⁰ | 1.9×10²⁰ | 7.3×10⁻⁹ |
| S4 | 600 | 3.39 | 5.4×10²⁰ | 4.5×10²⁰ | 2.9×10⁶ |
| S4 | 900 | 3.39 | 9.4×10²⁰ | 7.2×10²⁰ | 2.7×10¹¹ |

No mobility from the Boltzmann equation
For holes: It would need the static permittivity and the elastic constants of this cell from DFT.
For electrons: The electrons' conductivity mass is over 3 electron masses, so they would go only about an atomic spacing between collisions, and band transport doesn't describe them.

Wall time and hardware
VASP, r²SCAN, the density and the bands at 115 k-points, with their fit; 42 atoms; 19576 s on 16 CPUs (AMD EPYC)
BoltzTraP2, four fits of the bands with their transport sums; 42 atoms; 13 s on 4 CPUs (AMD EPYC)
BoltzTraP2, one fit with the sums for the Hall factor; 42 atoms; 8 s on 16 CPUs (Intel Xeon @ 2.80GHz)
